# A search for hops corrected by DFT for TiF4: YbTi6CoSbAuF36

Its self-consistent runs
| Program | Functional | Cutoff (eV) | Cell | Å³/atom | k-points | Energy (eV) | Pressure (GPa) | Largest force (eV/Å) |
| --- | --- | --- | --- | --- | --- | --- | --- | --- |
| VASP | r2scan+rvv10 (charge -1) | 600 | Ti24F97 | 13.222 | 1 | −1068.26963 | 1.139 | 0.4242 |
| VASP | r2scan+rvv10 (charge -1) | 600 | Ti24F97 | 13.222 | 1 | −1068.30811 | 1.020 | 0.0390 |
| VASP | r2scan+rvv10 (charge -1) | 600 | Ti24F97 | 13.222 | 1 | −1068.29979 | 0.907 | 0.4156 |
| VASP | r2scan+rvv10 (charge -1) | 600 | Ti24F97 | 13.222 | 1 | −1068.33366 | 0.891 | 0.1025 |
| VASP | r2scan+rvv10 (charge -1) | 600 | Ti24F97 | 13.222 | 1 | −1068.33289 | 0.976 | 0.5206 |
| VASP | r2scan+rvv10 (charge -1) | 600 | Ti24F97 | 13.222 | 1 | −1068.36271 | 0.965 | 0.0709 |
| VASP | r2scan+rvv10 (charge -1) | 600 | Ti24F97 | 13.222 | 1 | −1068.32743 | 0.921 | 0.9169 |
| VASP | r2scan+rvv10 (charge -1) | 600 | Ti24F97 | 13.222 | 1 | −1068.37121 | 0.982 | 0.0719 |
| VASP | r2scan+rvv10 (charge -1) | 600 | Ti24F97 | 13.222 | 1 | −1068.29883 | 1.004 | 0.2480 |
| VASP | r2scan+rvv10 (charge -1) | 600 | Ti24F97 | 13.222 | 1 | −1068.33017 | 0.988 | 0.0536 |
| VASP | r2scan+rvv10 (charge -1) | 600 | Ti24F97 | 13.222 | 1 | −1068.30846 | 0.943 | 0.2644 |
| VASP | r2scan+rvv10 (charge -1) | 600 | Ti24F97 | 13.222 | 1 | −1068.33780 | 0.953 | 0.0512 |
| VASP | r2scan+rvv10 (charge -1) | 600 | Ti24F97 | 13.222 | 1 | −1068.29588 | 0.995 | 0.2775 |
| VASP | r2scan+rvv10 (charge -1) | 600 | Ti24F97 | 13.222 | 1 | −1068.32864 | 0.990 | 0.0474 |
